# Adsorption sought in HSE06 for S3: Tb2H5Cl

Its self-consistent runs, the preliminary ones and those for corrections included. Energies and band edges depend on the cutoff and k-points, and different programs and functionals share no zero. A gap that is reported also takes in k-points off these meshes
| Program | Functional | Cutoff (eV) | Cell | Å³/atom | k-points | Energy (eV) | Band edges on its mesh (eV) | Pressure (GPa) | Largest force (eV/Å) |
| --- | --- | --- | --- | --- | --- | --- | --- | --- | --- |
| Our DFT code | pbesol (4f in the core) | 500 | Tb4H10Cl2 | 12.042 | 8 | −33001.62537 |  | −1.526 | 0.2461 |
| Our DFT code | pbesol (4f in the core) | 500 | Tb4H10Cl2 | 12.042 | 28 | −33001.65913 |  | −0.772 | 0.0006 |
| Our DFT code | pbesol (4f in the core) | 500 | Tb4H10Cl2 | 12.042 | 52 | −33001.65870 |  | −0.738 | 0.0030 |
| Our DFT code | pbesol (4f in the core) | 500 | Cl2Tb4H10 | 21.057 | 14 | −33001.65805 |  | −0.564 | 0.0139 |
| Our DFT code | pbesol (4f in the core) | 500 | Cl6Tb12H31 | 20.628 | 5 | −99017.62938 |  | −0.638 | 0.4016 |
| Our DFT code | pbesol (4f in the core) | 500 | Cl6Tb12H31 | 20.628 | 4 | −99017.75364 |  | −0.675 | 0.2827 |
| Our DFT code | pbesol (4f in the core) | 500 | Cl6Tb12H31 | 20.628 | 3 | −99017.57728 |  | −0.509 | 1.3045 |
| Our DFT code | pbesol (4f in the core) | 500 | Cl6Tb12H31 | 20.628 | 7 | −99017.94379 |  | −0.543 | 0.4065 |
| Our DFT code | pbesol (4f in the core) | 500 | Cl6Tb12H31 | 20.628 | 4 | −99017.73250 |  | −0.502 | 0.3225 |
| Our DFT code | pbesol (4f in the core) | 500 | Cl6Tb12H31 | 20.628 | 10 | −99017.94507 |  | −0.546 | 0.4038 |
| Our DFT code | pbesol (4f in the core) | 500 | Cl6Tb12H31 | 20.628 | 3 | −99018.74230 |  | −0.260 | 1.2199 |
| Our DFT code | pbesol (4f in the core) | 500 | Cl6Tb12H31 | 20.628 | 4 | −99019.07758 |  | −0.471 | 0.3110 |
| Our DFT code | pbesol (4f in the core) | 500 | Cl6Tb12H31 | 20.628 | 25 | −99018.00620 |  | −0.551 | 0.4453 |
| Our DFT code | pbesol (4f in the core) | 500 | Cl6Tb12H31 | 20.628 | 16 | −99018.00535 |  | −0.548 | 0.4482 |
| Our DFT code | pbesol (4f in the core) | 500 | Cl6Tb12H30 | 21.057 | 8 | −99004.97395 |  | −0.556 | 0.0156 |
| Our DFT code | pbesol (4f in the core) | 500 | Cl6Tb12H30 | 21.057 | 10 | −99004.96576 |  | −0.580 | 0.0392 |
| Our DFT code | pbesol (4f in the core) | 500 | Cl6Tb12H30 | 21.057 | 4 | −99004.96617 |  | −0.578 | 0.0382 |
| Our DFT code | pbesol (4f in the core) | 500 | Cl6Tb12H31O1 | 20.215 | 5 | −99579.12252 |  | −0.294 | 0.7011 |
| Our DFT code | pbesol (4f in the core) | 500 | Cl6Tb12H31O1 | 20.215 | 10 | −99579.21778 |  | −0.352 | 0.5854 |
| Our DFT code | pbesol (4f in the core) | 500 | Cl6Tb12H31O1 | 20.215 | 3 | −99580.13093 |  | −0.030 | 0.8678 |
| Our DFT code | pbesol (4f in the core) | 500 | Cl6Tb12H31O1 | 20.215 | 4 | −99580.24114 |  | −0.037 | 0.6160 |
| Our DFT code | pbesol (4f in the core) | 500 | Cl6Tb12H31O1 | 20.215 | 25 | −99579.15836 |  | −0.337 | 0.5889 |
| Our DFT code | pbesol (4f in the core) | 500 | Cl6Tb12H30 | 21.057 | 10 | −99004.96617 |  | −0.577 | 0.0385 |
| Our DFT code | pbesol | 500 | H2 | 975.000 | 1 | −31.22201 | −10.1241 −0.0913 | −0.000 | 0.0100 |
| Our DFT code | pbesol | 500 | O1H2 | 650.000 | 1 | −592.14845 | −7.1168 −0.8350 | −0.000 | 0.0027 |
